# Thermal expansion and heat capacity: Na4MnSiPt2Pb4CSeF36, polymorph S163

The nominal charges in Na4MnSiPt2Pb4CSeF36 are Na +1, Mn +4, Si +4, Pt +4, Pb +2, C +4, Se +4 and F -1.

Thermal expansion and heat capacity of polymorph S163, from harmonic phonons in the learned potential
| At 300 K | Value | Error bar | The bar covers |
| --- | --- | --- | --- |
| Volume expansion, first order (10⁻⁶/K) | 97.3 | ±2.8 | supercell, mesh and strain |
| Grüneisen parameter, αBV/Cv | 1.09 | ±0.06 | supercell, mesh and strain |
| Cp (J/(K mol of atoms)) | 20.87 | ±0.05 | supercell, mesh and strain; the expansion's bar |
| Vibrational entropy (J/(K mol of atoms)) | 27.68 | ±0.02 | supercell, mesh and strain |
| Static bulk modulus (GPa) | 26.3 | ±0.6 | supercell, mesh and strain |
| Cp (J/(g K)) | 0.481 | ±0.001 | supercell, mesh and strain; the expansion's bar |
| Debye temperature of the hot limit, from the mean square frequency (K) | 737 | not calculated | nothing |

Linear expansion of S163 at 300 K, to first order (10⁻⁶/K)
| Run | Along a | Along b | Along c | Least principal value | Middle | Greatest |
| --- | --- | --- | --- | --- | --- | --- |
| Main | −4.6 | 37.2 | 60.1 | −29.6 | 46.9 | 80.1 |
| Repeated with other settings | −4.6 | 49.4 | 49.2 | −41.1 | 64.0 | 71.6 |

Against temperature
| T (K) | Volume expansion, first order (10⁻⁶/K) | Volume expansion, quasi-harmonic over volume (10⁻⁶/K) | Cp, first order (J/(g K)) | Bulk modulus, quasi-harmonic over volume (GPa) |
| --- | --- | --- | --- | --- |
| 100 | 76.7 | none | 0.261 | none |
| 200 | 92.0 | none | 0.404 | none |
| 300 | 97.3 | none | 0.481 | none |

Sources of the error bar on the first-order volume expansion of S163, added in quadrature
| Source | Arithmetic | Change (10⁻⁶/K) |
| --- | --- | --- |
| supercell, mesh and strain | 94.50 − 97.34 | −2.84 |

Limits and warnings
No bar covers anharmonicity beyond the quasi-harmonic level or the functional's error.
For S163 the route over volume gave too little to compare with, so the expansion's bar lacks the two theories' difference, which may be its largest part.
The potential has no spins, so magnetic order, its heat capacity and its coupling to the lattice are left out.
In S163 55% of the rms force at 300 K isn't harmonic, so its values at that temperature and above are rough.
No separate long-range electric term is added to the phonons, so the splitting of longitudinal from transverse optical modes is missing at Γ and rough near it.
Values above room temperature assume that the phase survives.

Wall time and hardware
The relaxation and the phonons at rest, under strain and at each volume, with their tests, in the learned potential, for S163 (50 atoms in the cell): 191 s on one H100 and 20 CPU cores, both shared with up to five other calculations.
